# Phonons of RbF in DFT: RbXeF3

Calculated with VASP (r²SCAN+rVV10) and phonopy.

## The displacements

| Run | Atom | Displacement (Å) | Energy above the undisplaced cell (meV) | Restoring force over displacement (eV/Å²) | Electronic steps |
| --- | --- | --- | --- | --- | --- |
| 1 | F 1 | 0.0107 0.0053 0.0160 | 3.02 | 2.393 | 20 |
| 2 | Rb 21 | 0.0107 0.0053 0.0160 | 3.11 | 2.803 | 12 |
| 3 | F 1 | −0.0107 −0.0053 −0.0160 | 3.02 | 2.394 | 18 |
| 4 | Rb 21 | −0.0107 −0.0053 −0.0160 | 3.10 | 2.801 | 15 |

## The run that the report quotes

```
DAV:   6    -0.489832435513E+03    0.92015E-02   -0.25327E-02   632   0.342E-01    0.898E+00
DAV:   7    -0.489831457829E+03    0.97768E-03   -0.46077E-03   688   0.137E-01    0.317E+00
DAV:   8    -0.489831316414E+03    0.14141E-03   -0.84850E-04   672   0.679E-02    0.879E-01
DAV:   9    -0.489831302335E+03    0.14079E-04   -0.14736E-04   656   0.313E-02    0.914E-02
DAV:  10    -0.489831300813E+03    0.15221E-05   -0.15532E-05   408   0.133E-02    0.396E-02
DAV:  11    -0.489831299262E+03    0.15509E-05   -0.26002E-06   328   0.740E-03    0.737E-02
DAV:  12    -0.489831300313E+03   -0.10509E-05   -0.58054E-07   280   0.577E-03
   1 F= -.48983130E+03 E0= -.48983130E+03  d E =-.297482E-22
```

```
  FREE ENERGIE OF THE ION-ELECTRON SYSTEM (eV)
  ---------------------------------------------------
  free  energy   TOTEN  =      -489.83130031 eV

  energy  without entropy=     -489.83130031  energy(sigma->0) =     -489.83130031
 POSITION                                       TOTAL-FORCE (eV/Angst)
 -----------------------------------------------------------------------------------
     -2.79769     -5.59539      5.59539        -0.001906     -0.002013     -0.002840
     -2.79769     -2.79769      8.39308        -0.000757      0.001878     -0.000487
     -2.79769      5.59539      0.00000        -0.000839      0.001944     -0.000556
     -5.59539      2.79769      5.59539         0.002050      0.000941      0.010752
     -5.59539     -5.59539      2.79769         0.001917      0.003901      0.003152
      0.00000      5.59539      2.79769        -0.000041     -0.002230     -0.000507
     -8.39308      0.00000     -0.00000         0.007874      0.001026      0.002729
     -5.59539     -0.00000      2.79769        -0.001104     -0.000414     -0.001264
     -2.79769      0.00000      5.59539         0.001610     -0.000349     -0.000393
     -0.00000     -0.00000      8.39308        -0.001118      0.000705      0.000035
     -0.00000     -2.79769      5.59539         0.000009      0.000530     -0.001423
     -2.79769      5.59539      5.59539         0.000434     -0.000654      0.000908
     -2.79769     -2.79769      2.79769         0.000482     -0.000537      0.000883
     -5.59539      2.79769     -0.00000        -0.001138      0.000582      0.000125
     -2.79769      2.79769      2.79769         0.001609     -0.000565     -0.000313
      0.00000      2.79769      5.59539        -0.001161     -0.000500     -0.001062
     -2.79769      0.00000     -0.00000         0.007386      0.001099      0.002867
     -2.79769      8.39308      2.79769        -0.002017     -0.001868     -0.002879
     -0.00000      8.39308      5.59539         0.002054      0.003986      0.003230
     -0.00000     -0.00000      2.79769         0.001932      0.000879      0.012005
      0.01069      0.00535      0.01604        -0.029962     -0.014911     -0.044962
     -0.00000      2.79769      2.79769        -0.001040      0.005506      0.004264
     -0.00000      5.59539      5.59539         0.000310      0.000545     -0.000120
     -8.39308     -0.00000      2.79769         0.006585     -0.000168      0.006111
      2.79769      2.79769      5.59539         0.006538     -0.000208      0.006142
     -2.79769      2.79769     -0.00000        -0.000008     -0.002786     -0.001698
     -5.59539      0.00000      5.59539        -0.000846      0.005628      0.004261
     -2.79769     -0.00000      8.39308         0.000031     -0.002615     -0.001682
     -5.59539     -2.79769      2.79769         0.000339      0.000646     -0.000290
     -2.79769     -2.79769      5.59539         0.000040      0.000298      0.000981
     -8.39308      2.79769     -0.00000         0.003145      0.003874     -0.001893
     -5.59539      2.79769      2.79769         0.000410      0.000040      0.002299
     -0.00000     -2.79769      8.39308        -0.000954     -0.003984      0.000731
     -2.79769      2.79769      5.59539        -0.003446     -0.000399     -0.000466
     -5.59539      0.00000     -0.00000         0.002657     -0.000055     -0.000307
     -2.79769     -0.00000      2.79769        -0.003438     -0.000224     -0.000537
     -0.00000      0.00000      5.59539         0.000273      0.000072      0.002287
     -5.59539      5.59539      0.00000        -0.000939     -0.003908      0.000742
     -2.79769      5.59539      2.79769        -0.000069      0.000320      0.000925
      2.79769     -0.00000      8.39308         0.003096      0.003988     -0.001747
 -----------------------------------------------------------------------------------
    total drift:                                0.000415     -0.000040      0.000250
```

## Frequencies at the wave vectors that the supercell holds, in THz

(−0.200, 0.100, −0.300): 1.49 1.86 3.24 5.11 5.21 6.73

(0.000, 0.500, 0.500): 1.50 1.50 3.10 5.20 5.20 5.52

(−0.100, 0.050, 0.350): 2.00 2.26 3.34 5.14 5.21 7.39

(−0.400, 0.200, 0.400): 2.17 2.45 3.05 5.27 5.34 6.09

(0.500, 0.250, −0.250): 2.48 2.48 2.74 5.34 5.34 5.81

Further known sources of error: the electrons' incomplete convergence; the phonons' missing dipole–dipole term.
